# More states and competing phases in DFT: Zn3Ag2As2O9

DFT here is VASP in r²SCAN+rVV10.

S10, as DFT relaxed it:
P1; a 9.073, b 9.545, c 9.706, α 91.2, β 93.5, γ 90.1
Zn 0.303 0.517 0.516
Zn 0.702 0.502 0.026
Zn 0.177 0.032 0.494
Zn 0.787 0.023 0.979
Zn 0.091 0.500 0.747
Zn 0.459 0.546 0.798
Zn 0.046 0.011 0.186
Zn 0.413 0.994 0.283
Zn 0.770 0.204 0.259
Zn 0.352 0.261 0.762
Zn 0.738 0.678 0.740
Zn 0.182 0.745 0.298
Ag 0.731 0.834 0.276
Ag 0.300 0.331 0.216
Ag 0.766 0.305 0.738
Ag 0.159 0.876 0.804
Ag 0.459 0.894 0.880
Ag 0.800 0.039 0.563
Ag 0.681 0.561 0.375
Ag 0.034 0.448 0.139
As 0.509 0.248 0.491
As 0.005 0.338 0.446
As 0.924 0.738 0.976
As 0.415 0.670 0.108
As 0.442 0.820 0.545
As 0.979 0.744 0.528
As 0.072 0.200 0.910
As 0.541 0.217 0.029
O 0.356 0.697 0.437
O 0.119 0.650 0.600
O 0.772 0.826 0.907
O 0.472 0.833 0.159
O 0.358 0.159 0.426
O 0.021 0.161 0.429
O 0.058 0.377 0.907
O 0.704 0.301 0.077
O 0.156 0.421 0.393
O 0.488 0.419 0.452
O 0.550 0.555 0.154
O 0.863 0.629 0.096
O 0.003 0.913 0.588
O 0.319 0.928 0.618
O 0.586 0.087 0.918
O 0.908 0.125 0.857
O 0.980 0.735 0.353
O 0.553 0.912 0.446
O 0.486 0.155 0.179
O 0.126 0.163 0.076
O 0.963 0.382 0.608
O 0.527 0.224 0.664
O 0.381 0.676 0.934
O 0.971 0.653 0.831
O 0.193 0.136 0.797
O 0.418 0.327 0.954
O 0.670 0.189 0.433
O 0.871 0.381 0.323
O 0.058 0.848 0.036
O 0.256 0.611 0.171
O 0.525 0.731 0.679
O 0.806 0.688 0.557
O 0.205 0.946 0.306
O 0.834 0.031 0.176
O 0.297 0.451 0.704
O 0.665 0.515 0.830
Zn has 4 or 5 O at 1.90–2.28 Å; Ag has 2 to 6 O at 2.19–2.90 Å; As has 4 O at 1.67–1.73 Å; Ag–Ag contacts of 2.73 Å.

The relaxation of S10 on the coarser k-mesh, printed by the script:
step   energy/eV  volume/Å³  force/(eV/Å)  pressure/GPa  cycles
   1  -654.91836    847.227        0.4421         0.779      10
   2  -654.92582    832.502         0.449         1.879      14
   3  -655.03928    836.522        0.1665         0.566      13
   4  -655.05488    841.036        0.0591        -0.205      13
   5  -655.05965    839.358        0.0481        -0.018      12
   6  -655.06012    838.013        0.0406         0.126      12
   7  -655.06319    838.842        0.0291         0.033      11

VASP's OSZICAR for S10, on the final 3×3×3 k-mesh:
       N       E                     dE             d eps       ncg     rms          rms(c)
DAV:   1    -0.655216648354E+03   -0.65522E+03   -0.14760E+01 17355   0.265E+01    0.391E+00
DAV:   2    -0.655058328660E+03    0.15832E+00   -0.20419E+00 16500   0.229E+01    0.173E+00
DAV:   3    -0.655069584741E+03   -0.11256E-01   -0.23771E-01 20220   0.512E+00    0.881E-01
DAV:   4    -0.655067525537E+03    0.20592E-02   -0.32607E-02 17985   0.268E+00    0.215E-01
DAV:   5    -0.655067789747E+03   -0.26421E-03   -0.94895E-03 17805   0.102E+00    0.643E-02
DAV:   6    -0.655067897256E+03   -0.10751E-03   -0.15162E-03 15330   0.584E-01    0.314E-02
DAV:   7    -0.655067905517E+03   -0.82612E-05   -0.34369E-04 14640   0.251E-01    0.176E-02
DAV:   8    -0.655067914641E+03   -0.91244E-05   -0.13397E-04 12060   0.815E-02
   1 F= -.65506791E+03 E0= -.65506791E+03  d E =-.105577E-14

S15, as DFT relaxed it:
P1; a 8.079, b 9.929, c 10.136, α 89.8, β 89.5, γ 88.9
Zn 0.261 0.966 0.085
Zn 0.291 0.966 0.435
Zn 0.786 0.513 0.938
Zn 0.796 0.515 0.571
Zn 0.221 0.481 0.075
Zn 0.233 0.476 0.432
Zn 0.726 0.026 0.929
Zn 0.731 0.020 0.568
Zn 0.279 0.202 0.251
Zn 0.759 0.287 0.745
Zn 0.249 0.707 0.257
Zn 0.745 0.783 0.754
Ag 0.427 0.083 0.759
Ag 0.598 0.903 0.259
Ag 0.083 0.591 0.760
Ag 0.920 0.403 0.245
Ag 0.155 0.919 0.746
Ag 0.842 0.107 0.232
Ag 0.336 0.405 0.743
Ag 0.676 0.606 0.255
As 0.949 0.778 0.468
As 0.933 0.783 0.041
As 0.063 0.224 0.944
As 0.063 0.214 0.521
As 0.572 0.279 0.463
As 0.557 0.290 0.036
As 0.432 0.720 0.967
As 0.447 0.707 0.544
O 0.305 0.589 0.586
O 0.294 0.597 0.928
O 0.807 0.897 0.423
O 0.790 0.906 0.077
O 0.209 0.098 0.564
O 0.205 0.207 0.824
O 0.712 0.399 0.425
O 0.685 0.410 0.091
O 0.878 0.626 0.082
O 0.904 0.618 0.427
O 0.396 0.868 0.585
O 0.367 0.880 0.927
O 0.613 0.130 0.077
O 0.623 0.121 0.417
O 0.096 0.377 0.560
O 0.034 0.386 0.994
O 0.134 0.815 0.400
O 0.110 0.815 0.122
O 0.876 0.177 0.885
O 0.883 0.175 0.597
O 0.390 0.320 0.389
O 0.364 0.315 0.102
O 0.617 0.681 0.895
O 0.632 0.669 0.614
O 0.056 0.206 0.351
O 0.104 0.123 0.077
O 0.554 0.309 0.872
O 0.553 0.280 0.629
O 0.459 0.696 0.378
O 0.449 0.716 0.132
O 0.957 0.794 0.876
O 0.958 0.788 0.634
O 0.835 0.472 0.754
O 0.176 0.523 0.256
O 0.679 0.973 0.749
O 0.341 0.013 0.257
Zn has 4 or 5 O at 1.90–2.18 Å; Ag has 5 to 7 O at 2.25–2.82 Å; As has 4 O at 1.67–1.72 Å; Ag–Ag contacts of 2.74 Å.

The relaxation of S15 on the coarser k-mesh, printed by the script:
step   energy/eV  volume/Å³  force/(eV/Å)  pressure/GPa  cycles
   1  -654.99512    822.338        0.4492         0.942       9
   2  -654.99455    806.112        0.4317          2.29      14
   3    -655.134    815.009        0.1638         0.329      14
   4  -655.13337    810.048        0.2256         0.008      14
   5  -655.15633    811.523        0.1282         0.005      14
   6  -655.15111    813.674         0.089        -0.017      14
   7  -655.16381    813.373        0.0601         0.019      12
   8  -655.16504    812.949        0.0568        -0.009      12
   9  -655.16785    812.904        0.0298        -0.017      12

VASP's OSZICAR for S15, on the final 3×3×3 k-mesh:
       N       E                     dE             d eps       ncg     rms          rms(c)
DAV:   1    -0.655304417950E+03   -0.65530E+03   -0.14358E+01 17655   0.241E+01    0.380E+00
DAV:   2    -0.655173988623E+03    0.13043E+00   -0.18049E+00 16635   0.204E+01    0.177E+00
DAV:   3    -0.655178708311E+03   -0.47197E-02   -0.22661E-01 20235   0.604E+00    0.858E-01
DAV:   4    -0.655176192786E+03    0.25155E-02   -0.31886E-02 17445   0.304E+00    0.225E-01
DAV:   5    -0.655176541402E+03   -0.34862E-03   -0.10768E-02 17820   0.906E-01    0.732E-02
DAV:   6    -0.655176760907E+03   -0.21950E-03   -0.21073E-03 15690   0.629E-01    0.365E-02
DAV:   7    -0.655176742747E+03    0.18160E-04   -0.37232E-04 14490   0.351E-01    0.187E-02
DAV:   8    -0.655176743914E+03   -0.11665E-05   -0.11140E-04 11130   0.111E-01
   1 F= -.65517674E+03 E0= -.65517674E+03  d E =-.405550E-39

S18, as DFT relaxed it:
P1; a 8.191, b 9.971, c 10.059, α 89.9, β 89.8, γ 87.1
Zn 0.299 0.944 0.224
Zn 0.270 0.585 0.209
Zn 0.761 0.082 0.783
Zn 0.791 0.431 0.778
Zn 0.237 0.932 0.716
Zn 0.234 0.574 0.729
Zn 0.722 0.074 0.279
Zn 0.762 0.421 0.287
Zn 0.289 0.739 0.451
Zn 0.800 0.241 0.548
Zn 0.242 0.770 0.957
Zn 0.721 0.255 0.046
Ag 0.421 0.271 0.322
Ag 0.592 0.737 0.167
Ag 0.100 0.264 0.837
Ag 0.926 0.762 0.668
Ag 0.140 0.264 0.156
Ag 0.866 0.736 0.332
Ag 0.373 0.228 0.653
Ag 0.653 0.754 0.829
As 0.941 0.565 0.030
As 0.938 0.982 0.033
As 0.060 0.018 0.457
As 0.091 0.444 0.472
As 0.577 0.520 0.538
As 0.574 0.937 0.525
As 0.429 0.049 0.962
As 0.441 0.469 0.958
O 0.330 0.415 0.828
O 0.292 0.082 0.838
O 0.788 0.682 0.033
O 0.814 0.939 0.160
O 0.242 0.325 0.471
O 0.165 0.074 0.326
O 0.685 0.570 0.671
O 0.608 0.064 0.633
O 0.877 0.936 0.878
O 0.973 0.502 0.877
O 0.369 0.428 0.112
O 0.373 0.100 0.117
O 0.353 0.758 0.264
O 0.642 0.566 0.384
O 0.052 0.509 0.624
O 0.115 0.068 0.609
O 0.116 0.640 0.070
O 0.130 0.919 0.061
O 0.862 0.079 0.441
O 0.918 0.367 0.428
O 0.382 0.585 0.559
O 0.395 0.871 0.574
O 0.600 0.132 0.927
O 0.640 0.412 0.943
O 0.121 0.573 0.364
O 0.072 0.846 0.451
O 0.536 0.996 0.369
O 0.586 0.349 0.540
O 0.436 0.637 0.944
O 0.461 0.881 0.962
O 0.937 0.155 0.031
O 0.916 0.436 0.139
O 0.849 0.249 0.734
O 0.172 0.759 0.772
O 0.669 0.257 0.231
O 0.723 0.815 0.529
Zn has 4 or 5 O at 1.90–2.17 Å; Ag has 2 to 6 O at 2.14–2.75 Å; As has 4 O at 1.67–1.72 Å.

The relaxation of S18 on the coarser k-mesh, printed by the script:
step   energy/eV  volume/Å³  force/(eV/Å)  pressure/GPa  cycles
   1  -654.98668    833.121        0.4598         0.822      10
   2  -655.00931    816.558        0.4603         2.114      15
   3  -655.13885    820.049        0.1374         0.104      13
   4   -655.1189    824.149        0.1882        -0.483      14
   5   -655.1536    823.433        0.0838        -0.081      13
   6  -655.15212    820.861        0.1147         0.009      14
   7  -655.16095    820.189        0.0694        -0.007      13
   8  -655.15904    820.045        0.0731         0.009      12
   9  -655.16285    821.748        0.0552        -0.086      13
  10   -655.1634    820.727        0.0554        -0.002      12
  11  -655.16189    819.573        0.0564         0.008      13
  12  -655.16547    820.498         0.029        -0.055      13

VASP's OSZICAR for S18, on the final 3×3×3 k-mesh:
       N       E                     dE             d eps       ncg     rms          rms(c)
DAV:   1    -0.655287981003E+03   -0.65529E+03   -0.14138E+01 17475   0.240E+01    0.376E+00
DAV:   2    -0.655168985159E+03    0.11900E+00   -0.17875E+00 17010   0.210E+01    0.177E+00
DAV:   3    -0.655173903857E+03   -0.49187E-02   -0.24832E-01 20175   0.652E+00    0.853E-01
DAV:   4    -0.655171569597E+03    0.23343E-02   -0.34041E-02 17595   0.342E+00    0.255E-01
DAV:   5    -0.655171791603E+03   -0.22201E-03   -0.10905E-02 18120   0.868E-01    0.704E-02
DAV:   6    -0.655172050330E+03   -0.25873E-03   -0.23706E-03 14970   0.607E-01    0.379E-02
DAV:   7    -0.655172045804E+03    0.45260E-05   -0.43833E-04 13965   0.398E-01    0.182E-02
DAV:   8    -0.655172038409E+03    0.73952E-05   -0.14038E-04 11955   0.866E-02
   1 F= -.65517204E+03 E0= -.65517204E+03  d E =-.202441E-27

S19, as DFT relaxed it:
P1; a 9.061, b 9.658, c 9.659, α 90.5, β 92.0, γ 91.7
Zn 0.699 0.497 0.483
Zn 0.306 0.974 0.503
Zn 0.814 0.501 0.984
Zn 0.216 0.005 0.990
Zn 0.911 0.262 0.494
Zn 0.558 0.195 0.470
Zn 0.963 0.776 0.946
Zn 0.584 0.751 0.007
Zn 0.254 0.748 0.798
Zn 0.689 0.271 0.746
Zn 0.281 0.253 0.277
Zn 0.858 0.751 0.222
Ag 0.272 0.697 0.160
Ag 0.670 0.776 0.668
Ag 0.232 0.284 0.595
Ag 0.855 0.194 0.104
Ag 0.559 0.126 0.125
Ag 0.188 0.374 0.947
Ag 0.326 0.604 0.441
Ag 0.919 0.858 0.536
As 0.489 0.514 0.766
As 0.997 0.556 0.679
As 0.059 0.020 0.274
As 0.577 0.880 0.327
As 0.532 0.438 0.178
As 0.021 0.477 0.261
As 0.950 0.077 0.787
As 0.473 0.007 0.795
O 0.539 0.420 0.353
O 0.183 0.423 0.333
O 0.206 0.076 0.181
O 0.520 0.880 0.157
O 0.654 0.452 0.830
O 0.970 0.577 0.851
O 0.953 0.099 0.614
O 0.330 0.921 0.702
O 0.851 0.620 0.586
O 0.525 0.569 0.603
O 0.440 0.834 0.433
O 0.119 0.920 0.406
O 0.879 0.431 0.360
O 0.497 0.603 0.139
O 0.405 0.086 0.934
O 0.108 0.132 0.871
O 0.040 0.653 0.257
O 0.392 0.326 0.123
O 0.601 0.896 0.853
O 0.916 0.904 0.798
O 0.017 0.387 0.646
O 0.356 0.393 0.776
O 0.644 0.045 0.358
O 0.982 0.169 0.324
O 0.818 0.171 0.866
O 0.545 0.120 0.684
O 0.441 0.655 0.859
O 0.151 0.653 0.643
O 0.940 0.934 0.164
O 0.714 0.766 0.363
O 0.688 0.383 0.106
O 0.996 0.418 0.094
O 0.790 0.698 0.036
O 0.174 0.811 0.968
O 0.714 0.306 0.553
O 0.350 0.161 0.443
Zn has 4 or 5 O at 1.90–2.19 Å; Ag has 3 to 5 O at 2.20–2.81 Å; As has 4 O at 1.66–1.73 Å; Ag–Ag contacts of 2.73–2.75 Å.

The relaxation of S19 on the coarser k-mesh, printed by the script:
step   energy/eV  volume/Å³  force/(eV/Å)  pressure/GPa  cycles
   1  -654.73944    851.699        0.4657         0.755      10
   2  -654.74798    835.889        0.4742         1.868      14
   3  -654.86465     843.59        0.0865          0.04      13
   4  -654.84129    846.996         0.158        -0.448      14
   5    -654.876    844.119        0.0538         0.014      14
   6  -654.87743    844.299        0.0375        -0.037      12

VASP's OSZICAR for S19, on the final 3×3×3 k-mesh:
       N       E                     dE             d eps       ncg     rms          rms(c)
DAV:   1    -0.654995021734E+03   -0.65500E+03   -0.14076E+01 17655   0.227E+01    0.372E+00
DAV:   2    -0.654879094863E+03    0.11593E+00   -0.16624E+00 16770   0.195E+01    0.175E+00
DAV:   3    -0.654883968558E+03   -0.48737E-02   -0.20929E-01 20130   0.561E+00    0.834E-01
DAV:   4    -0.654882159423E+03    0.18091E-02   -0.29463E-02 18150   0.256E+00    0.213E-01
DAV:   5    -0.654882384375E+03   -0.22495E-03   -0.86627E-03 17880   0.845E-01    0.645E-02
DAV:   6    -0.654882504490E+03   -0.12011E-03   -0.14946E-03 15555   0.624E-01    0.308E-02
DAV:   7    -0.654882520109E+03   -0.15619E-04   -0.31172E-04 14760   0.248E-01    0.173E-02
DAV:   8    -0.654882520395E+03   -0.28632E-06   -0.12459E-04 12165   0.796E-02
   1 F= -.65488252E+03 E0= -.65488252E+03  d E =-.129844E-51

S20, as DFT relaxed it:
P1; a 7.831, b 9.887, c 10.361, α 91.1, β 91.1, γ 91.2
Zn 0.896 0.587 0.769
Zn 0.193 0.737 0.931
Zn 0.162 0.747 0.578
Zn 0.708 0.262 0.070
Zn 0.677 0.264 0.425
Zn 0.310 0.244 0.915
Zn 0.295 0.248 0.567
Zn 0.790 0.770 0.073
Zn 0.765 0.772 0.413
Zn 0.720 0.042 0.248
Zn 0.245 0.497 0.747
Zn 0.774 0.536 0.249
Ag 0.100 0.840 0.248
Ag 0.403 0.357 0.261
Ag 0.591 0.189 0.740
Ag 0.333 0.642 0.279
Ag 0.661 0.829 0.767
Ag 0.139 0.172 0.227
Ag 0.949 0.248 0.746
Ag 0.235 0.953 0.741
As 0.555 0.549 0.555
As 0.567 0.531 0.972
As 0.440 0.974 0.048
As 0.445 0.971 0.480
As 0.936 0.035 0.509
As 0.945 0.028 0.949
As 0.068 0.461 0.038
As 0.036 0.462 0.468
O 0.192 0.355 0.421
O 0.225 0.348 0.067
O 0.711 0.622 0.649
O 0.732 0.640 0.930
O 0.278 0.860 0.448
O 0.298 0.982 0.167
O 0.777 0.141 0.551
O 0.799 0.034 0.828
O 0.616 0.371 0.929
O 0.552 0.378 0.549
O 0.081 0.625 0.431
O 0.130 0.622 0.080
O 0.983 0.864 0.989
O 0.912 0.867 0.546
O 0.413 0.134 0.441
O 0.489 0.130 0.990
O 0.364 0.599 0.605
O 0.386 0.576 0.898
O 0.630 0.918 0.109
O 0.609 0.924 0.384
O 0.111 0.096 0.589
O 0.131 0.096 0.899
O 0.894 0.416 0.122
O 0.850 0.418 0.392
O 0.493 0.964 0.639
O 0.388 0.863 0.927
O 0.885 0.119 0.081
O 0.946 0.042 0.344
O 0.015 0.446 0.629
O 0.022 0.449 0.877
O 0.555 0.546 0.136
O 0.589 0.616 0.406
O 0.637 0.226 0.245
O 0.314 0.307 0.743
O 0.847 0.723 0.245
O 0.108 0.694 0.755
Zn has 4 to 6 O at 1.90–2.34 Å; Ag has 4 to 7 O at 2.26–2.80 Å; As has 4 O at 1.67–1.74 Å; Ag–Ag contacts of 2.73–2.74 Å.

The relaxation of S20 on the coarser k-mesh, printed by the script:
step   energy/eV  volume/Å³  force/(eV/Å)  pressure/GPa  cycles
   1  -655.23584    807.299         0.454         0.973      10
   2  -655.21681    791.252        0.4482         2.504      14
   3  -655.35962    802.542        0.1438         0.157      15
   4  -655.34558    798.136        0.1497         0.064      14
   5  -655.37308    801.024        0.0799         0.001      15
   6  -655.36961    800.572        0.1761         -0.01      12
   7  -655.37952    801.377         0.063        -0.008      12
   8  -655.37418    801.994        0.0657        -0.023      14
   9  -655.38178    801.676        0.0214         0.003      12

VASP's OSZICAR for S20, on the final 3×3×3 k-mesh:
       N       E                     dE             d eps       ncg     rms          rms(c)
DAV:   1    -0.655542652214E+03   -0.65554E+03   -0.14608E+01 17565   0.239E+01    0.388E+00
DAV:   2    -0.655386358348E+03    0.15629E+00   -0.18655E+00 16725   0.208E+01    0.174E+00
DAV:   3    -0.655393331613E+03   -0.69733E-02   -0.21413E-01 20205   0.464E+00    0.882E-01
DAV:   4    -0.655390642766E+03    0.26888E-02   -0.29145E-02 18450   0.209E+00    0.203E-01
DAV:   5    -0.655390962239E+03   -0.31947E-03   -0.93101E-03 18375   0.107E+00    0.704E-02
DAV:   6    -0.655391030985E+03   -0.68746E-04   -0.15573E-03 14790   0.659E-01    0.317E-02
DAV:   7    -0.655391037580E+03   -0.65951E-05   -0.40071E-04 14535   0.249E-01    0.191E-02
DAV:   8    -0.655391041703E+03   -0.41231E-05   -0.13923E-04 12150   0.781E-02
   1 F= -.65539104E+03 E0= -.65539104E+03  d E =-.341015E-18

S21, as DFT relaxed it:
P1; a 5.838, b 7.713, c 19.071, α 79.4, β 84.9, γ 71.9
Zn 0.156 0.492 0.431
Zn 0.479 0.230 0.589
Zn 0.918 0.439 0.593
Zn 0.187 0.002 0.684
Zn 0.440 0.750 0.366
Zn 0.881 0.951 0.339
Zn 0.100 0.568 0.915
Zn 0.449 0.232 0.115
Zn 0.899 0.459 0.086
Zn 0.138 0.998 0.185
Zn 0.545 0.789 0.906
Zn 0.843 0.021 0.819
Ag 0.735 0.377 0.249
Ag 0.290 0.585 0.728
Ag 0.793 0.869 0.495
Ag 0.223 0.060 0.502
Ag 0.750 0.444 0.770
Ag 0.242 0.588 0.253
Ag 0.817 0.928 0.001
Ag 0.186 0.103 0.007
As 0.363 0.648 0.556
As 0.747 0.830 0.683
As 0.322 0.169 0.303
As 0.732 0.328 0.431
As 0.332 0.661 0.069
As 0.713 0.816 0.192
As 0.284 0.197 0.815
As 0.659 0.363 0.941
O 0.561 0.452 0.603
O 0.166 0.208 0.610
O 0.917 0.377 0.484
O 0.665 0.497 0.360
O 0.474 0.314 0.478
O 0.875 0.607 0.669
O 0.478 0.222 0.227
O 0.711 0.984 0.605
O 0.121 0.593 0.533
O 0.121 0.732 0.379
O 0.513 0.990 0.359
O 0.948 0.875 0.731
O 0.491 0.836 0.732
O 0.279 0.808 0.609
O 0.885 0.113 0.415
O 0.502 0.728 0.481
O 0.223 0.353 0.345
O 0.083 0.113 0.279
O 0.548 0.461 0.102
O 0.122 0.214 0.115
O 0.877 0.428 0.975
O 0.452 0.566 0.902
O 0.517 0.245 0.003
O 0.848 0.601 0.173
O 0.542 0.183 0.765
O 0.659 0.974 0.117
O 0.119 0.604 0.030
O 0.326 0.042 0.891
O 0.866 0.809 0.891
O 0.898 0.876 0.242
O 0.457 0.824 0.243
O 0.209 0.777 0.135
O 0.778 0.239 0.877
O 0.473 0.789 0.010
O 0.161 0.419 0.830
O 0.084 0.147 0.767
Zn has 4 or 5 O at 1.89–2.27 Å; Ag has 4 to 6 O at 2.27–2.74 Å; As has 4 O at 1.66–1.74 Å; Ag–Ag contacts of 2.70 Å.

The relaxation of S21 on the coarser k-mesh, printed by the script:
step   energy/eV  volume/Å³  force/(eV/Å)  pressure/GPa  cycles
   1  -655.07129    806.301        0.4565         0.963       9
   2  -655.15041    801.625         0.141         0.135      14
   3  -655.15966    800.612        0.2255        -0.213      13
   4  -655.18355    802.125        0.0704         0.031      14
   5  -655.17215     801.31        0.0814         0.063      13
   6  -655.18818    801.618        0.0399        -0.005      13

VASP's OSZICAR for S21, on the final 4×3×2 k-mesh:
       N       E                     dE             d eps       ncg     rms          rms(c)
DAV:   1    -0.655337500464E+03   -0.65534E+03   -0.14155E+01 17250   0.218E+01    0.377E+00
DAV:   2    -0.655198490065E+03    0.13901E+00   -0.16792E+00 16935   0.189E+01    0.173E+00
DAV:   3    -0.655202184609E+03   -0.36945E-02   -0.19281E-01 20655   0.452E+00    0.842E-01
DAV:   4    -0.655199575456E+03    0.26092E-02   -0.25750E-02 18795   0.199E+00    0.188E-01
DAV:   5    -0.655199798406E+03   -0.22295E-03   -0.75464E-03 18165   0.952E-01    0.589E-02
DAV:   6    -0.655199906437E+03   -0.10803E-03   -0.13385E-03 15000   0.539E-01    0.304E-02
DAV:   7    -0.655199907323E+03   -0.88576E-06   -0.28058E-04 14385   0.233E-01    0.178E-02
DAV:   8    -0.655199915198E+03   -0.78753E-05   -0.10026E-04 11835   0.728E-02
   1 F= -.65519992E+03 E0= -.65519992E+03  d E =-.279228E-73

S24, as DFT relaxed it:
P1; a 7.919, b 8.018, c 10.598, α 80.9, β 71.3, γ 85.8
Zn 0.604 0.448 0.782
Zn 0.957 0.382 0.854
Zn 0.185 0.428 0.024
Zn 0.269 0.984 0.510
Zn 0.615 0.049 0.280
Zn 0.981 0.441 0.563
Zn 0.381 0.663 0.356
Zn 0.878 0.781 0.704
Zn 0.320 0.134 0.859
Ag 0.746 0.415 0.302
Ag 0.844 0.711 0.074
Ag 0.018 0.024 0.097
Ag 0.281 0.079 0.200
Ag 0.428 0.758 0.976
Ag 0.629 0.754 0.514
As 0.236 0.750 0.783
As 0.054 0.650 0.272
As 0.555 0.426 0.108
As 0.382 0.327 0.587
As 0.882 0.110 0.466
As 0.692 0.045 0.937
O 0.099 0.604 0.895
O 0.838 0.543 0.723
O 0.461 0.307 0.722
O 0.181 0.806 0.169
O 0.157 0.350 0.653
O 0.090 0.464 0.208
O 0.777 0.431 0.036
O 0.496 0.610 0.173
O 0.150 0.798 0.651
O 0.483 0.262 0.230
O 0.113 0.257 0.950
O 0.733 0.015 0.087
O 0.477 0.494 0.475
O 0.465 0.056 0.977
O 0.433 0.142 0.526
O 0.106 0.090 0.419
O 0.826 0.303 0.516
O 0.456 0.434 0.983
O 0.788 0.946 0.583
O 0.446 0.879 0.372
O 0.118 0.613 0.415
O 0.779 0.219 0.832
O 0.835 0.701 0.310
O 0.761 0.859 0.878
O 0.450 0.676 0.737
O 0.216 0.927 0.852
O 0.821 0.113 0.325
Zn has 4 or 6 O at 1.89–2.34 Å; Ag has 4 to 7 O at 2.24–2.85 Å; As has 4 O at 1.68–1.74 Å; Ag–Ag contacts of 2.73 Å.

The relaxation of S24 on the coarser k-mesh, printed by the script:
step   energy/eV  volume/Å³  force/(eV/Å)  pressure/GPa  cycles
   1  -491.00616    635.808        0.5041         0.973      10
   2  -490.99707    623.167        0.4912         2.017      14
   3  -491.10028    629.069        0.1062         0.175      14
   4  -491.08675    628.226        0.1934        -0.188      15
   5  -491.11589    629.897        0.0415         0.056      14
   6  -491.11093    629.446        0.1116        -0.034      14
   7  -491.11993    628.668        0.0454         0.031      14
   8  -491.12005    628.592        0.0502         0.102      12
   9  -491.12096    629.113        0.0134         0.029      14

VASP's OSZICAR for S24, on the final 3×3×3 k-mesh:
       N       E                     dE             d eps       ncg     rms          rms(c)
DAV:   1    -0.491283472821E+03   -0.49128E+03   -0.11454E+01 13176   0.303E+01    0.350E+00
DAV:   2    -0.491122560612E+03    0.16091E+00   -0.17345E+00 12352   0.253E+01    0.152E+00
DAV:   3    -0.491133912503E+03   -0.11352E-01   -0.24287E-01 14992   0.615E+00    0.798E-01
DAV:   4    -0.491131365064E+03    0.25474E-02   -0.31028E-02 13728   0.418E+00    0.268E-01
DAV:   5    -0.491131358691E+03    0.63737E-05   -0.10521E-02 13672   0.122E+00    0.691E-02
DAV:   6    -0.491131606934E+03   -0.24824E-03   -0.26136E-03 11424   0.682E-01    0.390E-02
DAV:   7    -0.491131596627E+03    0.10307E-04   -0.70303E-04 10488   0.503E-01    0.196E-02
DAV:   8    -0.491131585536E+03    0.11091E-04   -0.11318E-04  9384   0.145E-01
   1 F= -.49113159E+03 E0= -.49113159E+03  d E =-.208800E-14

S25, as DFT relaxed it:
P212121; a 9.157, b 9.542, c 9.620, α 90.0, β 90.0, γ 90.0
Zn 4a 0.529 0.502 0.244
Zn 4a 0.260 0.493 0.034
Zn 4a 0.744 0.197 0.720
Ag 4a 0.738 0.776 0.742
Ag 4a 0.096 0.969 0.348
As 4a 0.517 0.273 0.465
As 4a 0.570 0.316 0.962
O 4a 0.415 0.639 0.520
O 4a 0.573 0.692 0.169
O 4a 0.647 0.402 0.098
O 4a 0.627 0.399 0.397
O 4a 0.607 0.851 0.932
O 4a 0.610 0.848 0.547
O 4a 0.157 0.142 0.189
O 4a 0.112 0.348 0.442
O 4a 0.679 0.981 0.268
Zn has 4 or 5 O at 1.90–2.11 Å; Ag has 5 O at 2.30–2.77 Å; As has 4 O at 1.68–1.72 Å.

The relaxation of S25 on the coarser k-mesh, printed by the script:
step   energy/eV  volume/Å³  force/(eV/Å)  pressure/GPa  cycles
   1  -654.78015    849.757        0.4775         0.835      10
   2  -654.81441    836.366        0.4518          1.68      14
   3  -654.88645    840.578        0.1081        -0.268      13
   4  -654.89167    841.148        0.1802        -0.339      12
   5  -654.92398    842.187         0.049        -0.007      15
   6  -654.91936    841.533        0.0796         0.017      13
   7  -654.93243      840.6        0.0189        -0.033      13

VASP's OSZICAR for S25, on the final 3×3×3 k-mesh:
       N       E                     dE             d eps       ncg     rms          rms(c)
DAV:   1    -0.655099546883E+03   -0.65510E+03   -0.14912E+01  9945   0.260E+01    0.394E+00
DAV:   2    -0.654928248670E+03    0.17130E+00   -0.19973E+00  9540   0.221E+01    0.172E+00
DAV:   3    -0.654939158694E+03   -0.10910E-01   -0.22088E-01 11730   0.387E+00    0.890E-01
DAV:   4    -0.654936868439E+03    0.22903E-02   -0.28931E-02 10725   0.991E-01    0.197E-01
DAV:   5    -0.654937127399E+03   -0.25896E-03   -0.68321E-03  8955   0.662E-01    0.634E-02
DAV:   6    -0.654937056923E+03    0.70476E-04   -0.12689E-03  9435   0.698E-01    0.275E-02
DAV:   7    -0.654937052774E+03    0.41490E-05   -0.27023E-04  7005   0.153E-01    0.175E-02
DAV:   8    -0.654937020360E+03    0.32414E-04   -0.72514E-05  5715   0.105E-01    0.509E-03
DAV:   9    -0.654937011318E+03    0.90425E-05   -0.43063E-05  5010   0.521E-02
   1 F= -.65493701E+03 E0= -.65493701E+03  d E =-.167597E-30

S26, as DFT relaxed it:
P1; a 8.901, b 9.533, c 9.922, α 92.7, β 90.6, γ 92.9
Zn 0.304 0.525 0.498
Zn 0.701 0.493 0.025
Zn 0.173 0.017 0.491
Zn 0.784 0.015 0.990
Zn 0.103 0.502 0.736
Zn 0.458 0.545 0.811
Zn 0.036 0.051 0.209
Zn 0.408 0.003 0.241
Zn 0.739 0.202 0.258
Zn 0.343 0.261 0.725
Zn 0.731 0.705 0.755
Zn 0.134 0.770 0.249
Ag 0.736 0.852 0.312
Ag 0.329 0.349 0.213
Ag 0.772 0.363 0.712
Ag 0.159 0.890 0.782
Ag 0.434 0.890 0.906
Ag 0.785 0.056 0.656
Ag 0.677 0.571 0.386
Ag 0.052 0.445 0.146
As 0.477 0.239 0.479
As 0.999 0.317 0.441
As 0.950 0.732 0.980
As 0.427 0.670 0.129
As 0.478 0.821 0.569
As 0.981 0.732 0.527
As 0.066 0.208 0.911
As 0.527 0.212 0.995
O 0.432 0.691 0.451
O 0.128 0.642 0.579
O 0.800 0.818 0.919
O 0.501 0.834 0.172
O 0.295 0.196 0.519
O 0.008 0.142 0.405
O 0.056 0.382 0.892
O 0.678 0.294 0.082
O 0.143 0.416 0.377
O 0.475 0.402 0.419
O 0.555 0.551 0.163
O 0.886 0.603 0.080
O 0.004 0.905 0.578
O 0.335 0.926 0.604
O 0.596 0.076 0.903
O 0.906 0.116 0.859
O 0.961 0.720 0.356
O 0.637 0.909 0.522
O 0.401 0.145 0.104
O 0.088 0.197 0.081
O 0.993 0.347 0.610
O 0.560 0.232 0.632
O 0.382 0.666 0.963
O 0.041 0.678 0.840
O 0.205 0.133 0.819
O 0.444 0.330 0.905
O 0.549 0.132 0.355
O 0.836 0.359 0.362
O 0.060 0.848 0.075
O 0.267 0.622 0.210
O 0.519 0.744 0.718
O 0.820 0.657 0.585
O 0.207 0.961 0.299
O 0.817 0.034 0.179
O 0.311 0.460 0.688
O 0.672 0.531 0.841
Zn has 4 or 5 O at 1.89–2.31 Å; Ag has 3 to 6 O at 2.22–2.86 Å; As has 4 O at 1.67–1.73 Å; Ag–Ag contacts of 2.73–2.75 Å.

The relaxation of S26 on the coarser k-mesh, printed by the script:
step   energy/eV  volume/Å³  force/(eV/Å)  pressure/GPa  cycles
   1  -654.70562    846.602        0.4635         0.851       9
   2  -654.70274     829.78        0.4634         1.904      14
   3  -654.81122    840.168        0.1768         0.264      14
   4  -654.81271    839.576        0.0945        -0.218      13
   5  -654.82605    838.778        0.0673         0.103      12
   6  -654.82241    839.784        0.1158        -0.111      13
   7  -654.83133     839.88        0.0245        -0.001      12

VASP's OSZICAR for S26, on the final 3×3×3 k-mesh:
       N       E                     dE             d eps       ncg     rms          rms(c)
DAV:   1    -0.654967412115E+03   -0.65497E+03   -0.14600E+01 17760   0.258E+01    0.382E+00
DAV:   2    -0.654830401887E+03    0.13701E+00   -0.18661E+00 16620   0.222E+01    0.175E+00
DAV:   3    -0.654838527030E+03   -0.81251E-02   -0.24559E-01 20340   0.587E+00    0.848E-01
DAV:   4    -0.654836280581E+03    0.22464E-02   -0.30793E-02 18045   0.307E+00    0.238E-01
DAV:   5    -0.654836504988E+03   -0.22441E-03   -0.10677E-02 18090   0.844E-01    0.688E-02
DAV:   6    -0.654836742181E+03   -0.23719E-03   -0.19226E-03 14805   0.548E-01    0.358E-02
DAV:   7    -0.654836740415E+03    0.17657E-05   -0.35523E-04 14340   0.363E-01    0.176E-02
DAV:   8    -0.654836735204E+03    0.52109E-05   -0.12164E-04 11100   0.785E-02
   1 F= -.65483674E+03 E0= -.65483674E+03  d E =-.149925E-57

S27, as DFT relaxed it:
P1; a 8.983, b 9.568, c 9.762, α 90.9, β 91.1, γ 91.7
Zn 0.300 0.516 0.510
Zn 0.698 0.495 0.018
Zn 0.175 0.014 0.495
Zn 0.782 0.012 0.996
Zn 0.095 0.500 0.742
Zn 0.450 0.533 0.799
Zn 0.038 0.051 0.219
Zn 0.422 0.989 0.262
Zn 0.745 0.201 0.263
Zn 0.344 0.249 0.736
Zn 0.723 0.717 0.745
Zn 0.142 0.773 0.244
Ag 0.735 0.828 0.288
Ag 0.330 0.359 0.209
Ag 0.767 0.375 0.709
Ag 0.148 0.890 0.795
Ag 0.443 0.890 0.872
Ag 0.796 0.071 0.647
Ag 0.675 0.561 0.390
Ag 0.053 0.448 0.147
As 0.482 0.240 0.486
As 0.002 0.321 0.444
As 0.942 0.729 0.979
As 0.427 0.679 0.109
As 0.476 0.824 0.563
As 0.981 0.734 0.522
As 0.063 0.205 0.919
As 0.530 0.212 0.010
O 0.461 0.650 0.592
O 0.129 0.642 0.575
O 0.792 0.819 0.920
O 0.487 0.848 0.123
O 0.306 0.187 0.523
O 0.012 0.146 0.416
O 0.041 0.378 0.898
O 0.682 0.299 0.086
O 0.146 0.417 0.380
O 0.471 0.403 0.421
O 0.562 0.568 0.156
O 0.879 0.600 0.081
O 0.999 0.903 0.579
O 0.508 0.847 0.396
O 0.596 0.081 0.914
O 0.910 0.110 0.866
O 0.965 0.730 0.348
O 0.621 0.880 0.669
O 0.416 0.150 0.131
O 0.093 0.198 0.091
O 0.988 0.351 0.614
O 0.561 0.236 0.645
O 0.371 0.661 0.942
O 0.022 0.673 0.833
O 0.203 0.130 0.830
O 0.441 0.330 0.916
O 0.571 0.135 0.375
O 0.843 0.362 0.355
O 0.059 0.841 0.066
O 0.284 0.632 0.213
O 0.325 0.912 0.615
O 0.821 0.657 0.576
O 0.209 0.960 0.303
O 0.823 0.032 0.188
O 0.294 0.440 0.697
O 0.661 0.546 0.831
Zn has 4 or 5 O at 1.90–2.27 Å; Ag has 3 to 5 O at 2.22–2.74 Å; As has 4 O at 1.68–1.73 Å; Ag–Ag contacts of 2.71–2.74 Å.

The relaxation of S27 on the coarser k-mesh, printed by the script:
step   energy/eV  volume/Å³  force/(eV/Å)  pressure/GPa  cycles
   1  -654.68792    845.855        0.4551         0.772      10
   2  -654.69302    829.047        0.4616         1.928      15
   3  -654.80707     837.47        0.1474         0.052      14
   4  -654.79218    841.324        0.1495        -0.509      15
   5  -654.82094    838.519        0.0665         0.041      12
   6  -654.81944    838.115        0.0752         0.002      12
   7  -654.82605    838.336        0.0356        -0.081      12

VASP's OSZICAR for S27, on the final 3×3×3 k-mesh:
       N       E                     dE             d eps       ncg     rms          rms(c)
DAV:   1    -0.654957966339E+03   -0.65496E+03   -0.14452E+01 17550   0.252E+01    0.381E+00
DAV:   2    -0.654826734002E+03    0.13123E+00   -0.18834E+00 16650   0.220E+01    0.176E+00
DAV:   3    -0.654833146488E+03   -0.64125E-02   -0.23874E-01 20295   0.633E+00    0.854E-01
DAV:   4    -0.654831244782E+03    0.19017E-02   -0.32425E-02 17790   0.278E+00    0.233E-01
DAV:   5    -0.654831481233E+03   -0.23645E-03   -0.96626E-03 17760   0.724E-01    0.628E-02
DAV:   6    -0.654831663445E+03   -0.18221E-03   -0.15647E-03 14985   0.572E-01    0.336E-02
DAV:   7    -0.654831676687E+03   -0.13242E-04   -0.27787E-04 15000   0.288E-01    0.176E-02
DAV:   8    -0.654831668655E+03    0.80325E-05   -0.90891E-05 11040   0.806E-02
   1 F= -.65483167E+03 E0= -.65483167E+03  d E =-.199543E-18

S28, as DFT relaxed it:
P1; a 5.643, b 5.762, c 6.720, α 104.7, β 103.5, γ 97.6
Zn 0.954 0.953 0.114
Zn 0.300 0.652 0.265
Zn 0.599 0.204 0.381
Ag 0.216 0.324 0.662
Ag 0.387 0.834 0.868
As 0.874 0.764 0.528
As 0.779 0.372 0.948
O 0.588 0.567 0.437
O 0.298 0.969 0.229
O 0.719 0.181 0.096
O 0.093 0.421 0.982
O 0.692 0.639 0.040
O 0.605 0.224 0.695
O 0.081 0.595 0.454
O 0.965 0.867 0.796
O 0.874 0.004 0.424
Zn has 4 or 5 O at 1.90–2.19 Å; Ag has 4 or 5 O at 2.32–2.79 Å; As has 4 O at 1.67–1.72 Å.

The relaxation of S28 on the coarser k-mesh, printed by the script:
step   energy/eV  volume/Å³  force/(eV/Å)  pressure/GPa  cycles
   1  -163.68371    213.012        0.4986         0.743       8
   2   -163.6943    208.764        0.4964         1.859      14
   3  -163.72675    209.115        0.1227        -0.049      13
   4  -163.73525    208.282        0.1162        -0.256      13
   5  -163.75532     206.29         0.183        -0.231      13
   6  -163.77368    203.868         0.326        -0.176      13
   7  -163.78564    201.444        0.4848         0.061      13
   8  -163.80313    201.192        0.6046        -0.048      13
   9  -163.83642    201.641        0.6517         0.008      12
  10  -163.87274    201.048        0.2989          0.45      12
  11  -163.87155    200.779        0.3904          0.04      12
  12  -163.90969    201.008        0.2797        -0.352      13
  13  -163.86922    200.737        0.3695        -0.127      13
  14  -163.91489     201.33         0.157        -0.218      12
  15  -163.89391    199.141        0.4966         0.584      13
  16  -163.92383    201.047        0.0863        -0.128      12
  17  -163.92624    200.425        0.0795        -0.038      13
  18  -163.92754    200.609        0.0816        -0.016      12
  19  -163.92712    200.972        0.0677         0.023      12
  20  -163.92862    200.927         0.042        -0.102      12
  21   -163.9289    200.874        0.0256         0.058      12
  22  -163.92905    200.987        0.0159         0.097      13
  23  -163.92792    201.581        0.0297        -0.345      12
  24  -163.92891    201.164          0.01        -0.128      10

VASP's OSZICAR for S28, on the final 4×4×4 k-mesh:
       N       E                     dE             d eps       ncg     rms          rms(c)
DAV:   1    -0.163982275045E+03   -0.16398E+03   -0.33425E+00 10576   0.194E+01    0.209E+00
DAV:   2    -0.163931265433E+03    0.51010E-01   -0.48329E-01 11584   0.170E+01    0.903E-01
DAV:   3    -0.163932451783E+03   -0.11863E-02   -0.57401E-02 12936   0.382E+00    0.496E-01
DAV:   4    -0.163932121916E+03    0.32987E-03   -0.78376E-03 12936   0.118E+00    0.162E-01
DAV:   5    -0.163931891158E+03    0.23076E-03   -0.96268E-04 12872   0.625E-01    0.450E-02
DAV:   6    -0.163931849084E+03    0.42074E-04   -0.21531E-04 12256   0.270E-01    0.179E-02
DAV:   7    -0.163931852950E+03   -0.38657E-05   -0.31195E-05  8992   0.909E-02
   1 F= -.16393185E+03 E0= -.16393185E+03  d E =-.685162E-20

S30, as DFT relaxed it:
P1; a 9.098, b 9.537, c 9.706, α 88.7, β 88.4, γ 88.5
Zn 0.678 0.475 0.513
Zn 0.282 0.031 0.511
Zn 0.802 0.497 0.018
Zn 0.202 0.990 0.011
Zn 0.897 0.720 0.504
Zn 0.537 0.800 0.520
Zn 0.954 0.225 0.055
Zn 0.574 0.243 0.001
Zn 0.241 0.252 0.197
Zn 0.685 0.723 0.261
Zn 0.260 0.743 0.725
Zn 0.835 0.250 0.776
Ag 0.246 0.258 0.806
Ag 0.510 0.756 0.020
Ag 0.235 0.704 0.397
Ag 0.715 0.780 0.767
Ag 0.730 0.959 0.987
Ag 0.159 0.608 0.067
Ag 0.294 0.414 0.542
Ag 0.857 0.121 0.450
As 0.484 0.477 0.234
As 0.984 0.432 0.326
As 0.031 0.971 0.727
As 0.569 0.111 0.682
As 0.494 0.526 0.812
As 0.996 0.523 0.745
As 0.958 0.904 0.218
As 0.471 0.012 0.222
O 0.511 0.556 0.641
O 0.847 0.559 0.649
O 0.177 0.912 0.825
O 0.565 0.085 0.856
O 0.653 0.539 0.176
O 0.964 0.421 0.151
O 0.949 0.889 0.391
O 0.330 0.090 0.316
O 0.840 0.365 0.415
O 0.504 0.417 0.396
O 0.401 0.156 0.622
O 0.089 0.077 0.596
O 0.968 0.586 0.907
O 0.642 0.590 0.895
O 0.399 0.949 0.076
O 0.122 0.853 0.147
O 0.019 0.346 0.752
O 0.473 0.356 0.849
O 0.605 0.118 0.168
O 0.915 0.075 0.189
O 0.008 0.603 0.361
O 0.365 0.615 0.213
O 0.639 0.961 0.611
O 0.952 0.825 0.676
O 0.831 0.804 0.140
O 0.538 0.876 0.316
O 0.424 0.350 0.131
O 0.142 0.338 0.356
O 0.916 0.061 0.835
O 0.690 0.240 0.636
O 0.351 0.631 0.872
O 0.148 0.584 0.662
O 0.779 0.300 0.965
O 0.163 0.187 0.030
O 0.694 0.680 0.453
O 0.333 0.836 0.560
Zn has 4 or 5 O at 1.90–2.23 Å; Ag has 3 to 5 O at 2.15–2.73 Å; As has 4 O at 1.67–1.73 Å.

The relaxation of S30 on the coarser k-mesh, printed by the script:
step   energy/eV  volume/Å³  force/(eV/Å)  pressure/GPa  cycles
   1  -654.67273    853.238        0.4798         0.818       9
   2  -654.68093    836.282        0.4501         1.779      14
   3  -654.80801    840.313        0.1997         0.578      13
   4  -654.79263    845.702        0.1961        -0.393      14
   5  -654.83157    843.867        0.0641        -0.071      13
   6  -654.83077    843.073        0.1154        -0.195      13
   7  -654.83636    841.726        0.0627        -0.028      13
   8  -654.82676    840.043        0.0816         0.174      12
   9  -654.83815    841.526        0.0556        -0.005      12
  10   -654.8383    841.091        0.0572         0.042      12
  11  -654.83982    841.345        0.0306        -0.016      13

VASP's OSZICAR for S30, on the final 3×3×3 k-mesh:
       N       E                     dE             d eps       ncg     rms          rms(c)
DAV:   1    -0.654970408458E+03   -0.65497E+03   -0.14229E+01 16995   0.204E+01    0.375E+00
DAV:   2    -0.654839148046E+03    0.13126E+00   -0.16877E+00 17010   0.187E+01    0.174E+00
DAV:   3    -0.654845073352E+03   -0.59253E-02   -0.19975E-01 20430   0.455E+00    0.852E-01
DAV:   4    -0.654842865742E+03    0.22076E-02   -0.26080E-02 19275   0.171E+00    0.210E-01
DAV:   5    -0.654843025098E+03   -0.15936E-03   -0.76303E-03 18360   0.909E-01    0.646E-02
DAV:   6    -0.654843017912E+03    0.71862E-05   -0.11370E-03 14940   0.641E-01    0.317E-02
DAV:   7    -0.654843022681E+03   -0.47694E-05   -0.29088E-04 14415   0.190E-01    0.184E-02
DAV:   8    -0.654843029586E+03   -0.69043E-05   -0.11066E-04 11850   0.990E-02
   1 F= -.65484303E+03 E0= -.65484303E+03  d E =-.746704E-66

ZnAgAsO4, as DFT relaxed it:
P-1; a 5.459, b 5.691, c 6.471, α 72.2, β 88.5, γ 63.9
Zn 2i 0.202 0.743 0.210
Ag 2i 0.454 0.969 0.722
As 2i 0.853 0.376 0.270
O 2i 0.930 0.165 0.112
O 2i 0.863 0.592 0.679
O 2i 0.260 0.769 0.506
O 2i 0.416 0.311 0.868
Zn has 5 O at 2.00–2.09 Å; Ag has 6 O at 2.34–2.72 Å; As has 4 O at 1.69–1.71 Å.

The relaxation of ZnAgAsO4 on the coarser k-mesh, printed by the script:
step   energy/eV  volume/Å³  force/(eV/Å)  pressure/GPa  cycles
   1  -146.89043    171.169        0.4026         1.326       8
   2  -146.88051    167.762        0.4065         2.488      14
   3  -146.91586     170.93        0.0632        -0.039      16
   4    -146.917    170.388        0.0207         0.097      13
   5  -146.91696     170.48        0.0181         0.021      12

VASP's OSZICAR for ZnAgAsO4, on the final 5×5×4 k-mesh:
       N       E                     dE             d eps       ncg     rms          rms(c)
DAV:   1    -0.146952568954E+03   -0.14695E+03   -0.29827E+00 13224   0.185E+01    0.191E+00
DAV:   2    -0.146918764724E+03    0.33804E-01   -0.38042E-01 14520   0.152E+01    0.916E-01
DAV:   3    -0.146917833541E+03    0.93118E-03   -0.43880E-02 17288   0.350E+00    0.420E-01
DAV:   4    -0.146917421773E+03    0.41177E-03   -0.41106E-03 15472   0.644E-01    0.141E-01
DAV:   5    -0.146917282583E+03    0.13919E-03   -0.77102E-04 15240   0.249E-01    0.237E-02
DAV:   6    -0.146917290667E+03   -0.80840E-05   -0.71207E-05 15160   0.877E-02    0.138E-02
DAV:   7    -0.146917294515E+03   -0.38486E-05   -0.79678E-06  8184   0.351E-02
   1 F= -.14691729E+03 E0= -.14691729E+03  d E =-.173894E-53
